# Ion migration: Fe5Pd4O2F14, polymorph S7

The nominal charges in Fe5Pd4O2F14 are Fe +2, Pd +2, O -2 and F -1.

Barrier for an F vacancy to cross polymorph S7 over F's own sites only, by nudged elastic bands in the learned potential, with a nominal charge that would be screened if this is a metal, as it was in the DFT relaxation (300 sites; 50 of 50 bands converged); each is a saddle above the lowest vacancy, and ± is the change in the limiting hop's own barrier in a larger box,
  though a way in more directions may need an earlier row's hop too, and share its error; indices refer to the smallest cell (a, b, c = 5.39, 5.42, 27.74 Å; α, β, γ = 86°, 88°, 62°), whose axes needn't be the conventional cell's; hops over 2.73 Å were tried only where needed to join the sites, so a barrier may be too high
crosses                    barrier (eV)
along [0 1 0]              1.06 ± 0.02
within the (0 0 1) planes  1.13 ± 0.01
in all three directions    2.13 ± 0.13

Barrier for an Fe vacancy to cross polymorph S7 over Fe's own sites only, by nudged elastic bands in the learned potential, with a nominal charge that would be screened if this is a metal, as it was in the DFT relaxation (300 sites; 11 of 32 bands converged); each is a saddle above the lowest vacancy, and ± is the change in the limiting hop's own barrier in a larger box,
  though a way in more directions may need an earlier row's hop too, and share its error; indices refer to the smallest cell (a, b, c = 5.39, 5.42, 27.74 Å; α, β, γ = 86°, 88°, 62°), whose axes needn't be the conventional cell's; hops over 5.11 Å were tried only where needed to join the sites, so a barrier may be too high
crosses                    barrier (eV)
along [1 0 0]              2.10 ± 0.12
within the (0 0 1) planes  4.71 (no result in a larger box)
in a further direction     not known: the bands that would join the sites did not converge

Barrier for a Pd vacancy to cross polymorph S7 over Pd's own sites only, by nudged elastic bands in the learned potential, with a nominal charge that would be screened if this is a metal, as it was in the DFT relaxation (300 sites; 23 of 24 bands converged); each is a saddle above the lowest vacancy, and ± is the change in the limiting hop's own barrier in a larger box,
  though a way in more directions may need an earlier row's hop too, and share its error; indices refer to the smallest cell (a, b, c = 5.39, 5.42, 27.74 Å; α, β, γ = 86°, 88°, 62°), whose axes needn't be the conventional cell's; hops over 2.81 Å were tried only where needed to join the sites, so a barrier may be too high
crosses                    barrier (eV)
along [1 0 0]              1.36 ± 0.02
within the (0 0 1) planes  1.39 ± 0.01
in a further direction     no path among the hops tried

Barrier for an O vacancy to cross polymorph S7 over O's own sites only, by nudged elastic bands in the learned potential, with a nominal charge that would be screened if this is a metal, as it was in the DFT relaxation (300 sites; 13 of 18 bands converged); each is a saddle above the lowest vacancy, and ± is the change in the limiting hop's own barrier in a larger box,
  though a way in more directions may need an earlier row's hop too, and share its error; indices refer to the smallest cell (a, b, c = 5.39, 5.42, 27.74 Å; α, β, γ = 86°, 88°, 62°), whose axes needn't be the conventional cell's
crosses                    barrier (eV)
along [1 0 0]              2.62 (no result in a larger box)
within the (0 0 1) planes  3.28 ± 0.89
in a further direction     no path among the hops tried

Configurations for which the potential warned that its answers are less reliable, which the errors here leave out
in                                        share (%)
the bands of F                            4
the bands of Fe, Pd and O taken together  76

Not in the ±: the barriers to crossing for F, Fe, Pd and O may be far too high, and the easiest direction and ion may be others, since the search tried few hops beyond the shortest and left out the bands that did not converge, and a missing hop can open an easier way.

The ± doesn't cover this: Fe's barriers include 0.48 eV (23% of the easiest) by which the lowest point, partway along a band, lies below every vacancy on a site, and the other atoms move 5 Å on the way there from the band's nearer end (the root of their summed squares), so it may be a rearrangement of the crystal rather than a form of the vacancy, and the barriers could then be too high by up to as much.

Wall time and hardware
Nudged elastic bands of F in the learned potential, 299 to 799 atoms, 95841 configurations: 216 s on one NVIDIA H100 shared with up to 1 other run
Nudged elastic bands of Fe, Pd and O in the learned potential, 299 to 799 atoms, 442760 configurations: 878 s on one NVIDIA H100 shared with up to 1 other run



Further known sources of error: an incomplete relaxation.
